# Thermoelectric transport: Mg5Sn4O2F14, polymorph S58

The nominal charges in Mg5Sn4O2F14 are Mg +2, Sn +2, O -2 and F -1.

Seebeck coefficient from the bands alone at 300 K, by net doping, for S58 with a gap of 4.97 eV, in μV/K (VASP, r²SCAN without spin–orbit coupling; BoltzTraP2; ± is the largest change with a tenth of the k-points left out)
| State | Carriers | 10¹⁸ per cm³ | 10¹⁹ | 10²⁰ | 10¹⁹, with the rate following the density of states |
| --- | --- | --- | --- | --- | --- |
| S58 | holes | +589 | +391 ± 1 | +196 | +363 |
| S58 | electrons | −576 | −379 ± 1 | −187 | −344 |

No power factor or zT
Neither is given for holes and electrons, since their scattering wasn't calculated.
